# A search for hops corrected by DFT for F1-1: SrEuCdSe3O9

Its self-consistent runs
| Program | Functional | Cutoff (eV) | Cell | Å³/atom | k-points | Energy (eV) | Pressure (GPa) | Largest force (eV/Å) |
| --- | --- | --- | --- | --- | --- | --- | --- | --- |
| VASP | r2scan+rvv10 (spin, charge -2) | 600 | Sr4Eu4Cd3Se12O36 | 15.034 | 6 | −765.08013 | 4.182 | 0.7652 |
| VASP | r2scan+rvv10 (spin, charge -2) | 600 | Sr4Eu4Cd3Se12O36 | 15.034 | 6 | −765.19675 | 3.608 | 0.1515 |
| VASP | r2scan+rvv10 (spin, charge -2) | 600 | Sr4Eu4Cd3Se12O36 | 15.034 | 6 | −765.07464 | 3.886 | 0.4960 |
| VASP | r2scan+rvv10 (spin, charge -2) | 600 | Sr4Eu4Cd3Se12O36 | 15.034 | 6 | −765.17904 | 3.572 | 0.1335 |
| VASP | r2scan+rvv10 (spin, charge -2) | 600 | Sr4Eu4Cd3Se12O36 | 15.034 | 6 | −764.90116 | 4.001 | 0.9104 |
| VASP | r2scan+rvv10 (spin, charge -2) | 600 | Sr4Eu4Cd3Se12O36 | 15.034 | 6 | −765.04181 | 3.360 | 0.3839 |
| VASP | r2scan+rvv10 (spin, charge -2) | 600 | Sr4Eu4Cd3Se12O36 | 15.034 | 6 | −765.05941 | 3.553 | 0.1464 |
| VASP | r2scan+rvv10 (spin, charge -2) | 600 | Sr4Eu4Cd3Se12O36 | 15.034 | 6 | −764.92051 | 3.968 | 0.9103 |
| VASP | r2scan+rvv10 (spin, charge -2) | 600 | Sr4Eu4Cd3Se12O36 | 15.034 | 6 | −765.04049 | 3.419 | 0.2778 |
| VASP | r2scan+rvv10 (spin, charge -2) | 600 | Sr4Eu4Cd3Se12O36 | 15.034 | 6 | −763.20519 | 5.239 | 0.8354 |
| VASP | r2scan+rvv10 (spin, charge -2) | 600 | Sr4Eu4Cd3Se12O36 | 15.034 | 6 | −763.35714 | 4.776 | 0.1499 |
| VASP | r2scan+rvv10 (spin, charge -2) | 600 | Sr4Eu4Cd3Se12O36 | 15.034 | 6 | −763.36401 | 4.715 | 0.1880 |
| VASP | r2scan+rvv10 (spin, charge -2) | 600 | Sr4Eu4Cd3Se12O36 | 15.034 | 6 | −763.63069 | 3.895 | 1.0417 |
